# Thermal expansion and heat capacity: MnSn4HN3, polymorph S429

The nominal charges in MnSn4HN3 are Mn +2, Sn +2, H -1 and N -3.

Thermal expansion and heat capacity of polymorph S429, from harmonic phonons in the learned potential
| At 300 K | Value | Error bar | The bar covers |
| --- | --- | --- | --- |
| Volume expansion, first order (10⁻⁶/K) | 37.6 | ±12.5 | supercell, mesh and strain; the two theories |
| Volume expansion, quasi-harmonic over volume (10⁻⁶/K) | 25.6 | ±12.1 | the two theories; the fit's range |
| Grüneisen parameter, αBV/Cv | 0.95 | ±0.32 | supercell, mesh and strain; the two theories |
| Cp (J/(K mol of atoms)) | 19.91 | ±0.19 | supercell, mesh and strain; the expansion's bar |
| Vibrational entropy (J/(K mol of atoms)) | 27.58 | ±0.01 | supercell, mesh and strain |
| Static bulk modulus (GPa) | 46.9 | ±0.9 | supercell, mesh and strain |
| Bulk modulus, quasi-harmonic over volume (GPa) | 43.2 | ±0.1 | the fit's range |
| Cp (J/(g K)) | 0.313 | ±0.003 | supercell, mesh and strain; the expansion's bar |
| Debye temperature of the hot limit, from the mean square frequency (K) | 1382 | not calculated | nothing |

Linear expansion of S429 at 300 K, to first order (10⁻⁶/K)
| Run | Along a | Along b | Along c | Least principal value | Middle | Greatest |
| --- | --- | --- | --- | --- | --- | --- |
| Main | 8.6 | 3.4 | 25.7 | 3.4 | 8.6 | 25.7 |
| Repeated with other settings | 9.3 | 0.4 | 24.3 | 0.4 | 9.3 | 24.3 |

Against temperature
| T (K) | Volume expansion, first order (10⁻⁶/K) | Volume expansion, quasi-harmonic over volume (10⁻⁶/K) | Cp, first order (J/(g K)) | Bulk modulus, quasi-harmonic over volume (GPa) |
| --- | --- | --- | --- | --- |
| 100 | 28.2 | 16.7 | 0.182 | 44.4 |
| 200 | 34.7 | 22.6 | 0.265 | 43.8 |
| 300 | 37.6 | 25.6 | 0.313 | 43.2 |
| 400 | 39.0 | 27.3 | 0.339 | 42.5 |
| 600 | 40.1 | 29.0 | 0.366 | 41.2 |
| 900 | 40.6 | 30.7 | 0.384 | 39.1 |

Sources of the error bar on the first-order volume expansion of S429, added in quadrature
| Source | Arithmetic | Change (10⁻⁶/K) |
| --- | --- | --- |
| supercell, mesh and strain | 33.93 − 37.61 | −3.68 |
| the two theories | 25.62 − 37.61 | −11.99 |

Limits and warnings
No bar covers anharmonicity beyond the quasi-harmonic level or the functional's error.
Even at 100 K the two routes give 28.2 and 16.7 × 10⁻⁶/K for S429, so their difference may be partly numerical.
The potential has no spins, so magnetic order, its heat capacity and its coupling to the lattice are left out.
In S429 40% of the rms force at 100 K isn't harmonic, so its values at that temperature and above are rough.
No separate long-range electric term is added to the phonons, so the splitting of longitudinal from transverse optical modes is missing at Γ and rough near it.
Values above room temperature assume that the phase survives. The electrons' heat capacity is left out.

Wall time and hardware
The relaxation and the phonons at rest, under strain and at each volume, with their tests, in the learned potential, for S429 (18 atoms in the cell): 63 s on one H100 and 20 CPU cores, both shared with up to five other calculations.


